# A search for the voltage window for S4: Y2V4Cu3O16

Its self-consistent runs, the preliminary ones and those for corrections included. Energies and band edges depend on the cutoff and k-points, and different programs and functionals share no zero
| Program | Functional | Cutoff (eV) | Cell | Å³/atom | k-points | Energy (eV) | Pressure (GPa) | Largest force (eV/Å) |
| --- | --- | --- | --- | --- | --- | --- | --- | --- |
| VASP | r2scan+rvv10 (spin) | 500 | Cu2O2 | 10.677 | 42 | −35.73753 |  | 0.0055 |
| VASP | r2scan+rvv10 (spin) | 600 | Cu2O2 | 10.638 | 57 | −35.72753 | −0.049 | 0.0028 |
| VASP | r2scan+rvv10 | 500 | Cu2O2 | 10.638 | 86 | −35.61277 |  | 0.0047 |
| VASP | r2scan+rvv10 (spin) | 500 | Cu2O2 | 10.638 | 86 | −35.73979 |  | 0.0046 |
| VASP | r2scan+rvv10 (spin) | 500 | Cu2O2 | 10.638 | 86 | −35.78829 |  | 0.0045 |
| VASP | r2scan+rvv10 (spin) | 500 | Cu4O4 | 10.638 | 48 | −71.57899 |  | 0.0021 |
| VASP | r2scan+rvv10 (spin) | 500 | Cu4O4 | 10.638 | 48 | −71.57279 |  | 0.0023 |
| VASP | r2scan+rvv10 (spin) | 500 | Cu4O4 | 10.638 | 50 | −71.60525 |  | 0.1669 |
| VASP | r2scan+rvv10 (spin) | 500 | Cu2O2 | 10.638 | 95 | −35.73916 |  | 0.0037 |
| VASP | r2scan+rvv10 (spin) | 500 | Cu8O8 | 10.638 | 24 | −143.19532 |  | 0.0030 |
| VASP | r2scan+rvv10 (spin) | 500 | Cu4O4 | 10.638 | 44 | −71.63943 |  | 0.0031 |
| VASP | r2scan+rvv10 (spin) | 500 | Cu2O2 | 10.638 | 88 | −35.73871 |  | 0.0046 |
| VASP | r2scan+rvv10 (spin) | 600 | Cu4O4 | 10.656 | 21 | −71.61366 | 0.122 | 0.0061 |
| VASP | r2scan+rvv10 | 600 | Cu2O2 | 10.624 | 57 | −35.60777 | −0.077 | 0.0116 |
| VASP | r2scan+rvv10 (spin) | 600 | Cu4O4 | 10.656 | 58 | −71.61345 | −0.018 | 0.0073 |
| VASP | r2scan+rvv10 | 600 | Cu2O2 | 10.624 | 728 | −35.60752 | −0.065 | 0.0120 |
| VASP | r2scan+rvv10 (spin) | 500 | V2Cu1O6 | 10.893 | 31 | −96.20524 |  | 0.5282 |
| VASP | r2scan+rvv10 (spin) | 600 | V2Cu1O6 | 10.672 | 31 | −96.25781 | 0.055 | 0.0121 |
| VASP | r2scan+rvv10 (spin) | 600 | V2Cu1O6 | 10.672 | 148 | −96.25689 | 0.230 | 0.0130 |
| VASP | r2scan+rvv10 | 500 | V2Cu1O6 | 10.672 | 58 | −95.91128 |  | 0.3575 |
| VASP | r2scan+rvv10 (spin) | 500 | V2Cu1O6 | 10.672 | 58 | −96.22367 |  | 0.0237 |
| VASP | r2scan+rvv10 (spin) | 500 | V4Cu2O12 | 10.672 | 30 | −192.45794 |  | 0.0429 |
| VASP | r2scan+rvv10 (spin) | 500 | V4Cu2O12 | 10.672 | 31 | −192.47179 |  | 0.0432 |
| VASP | r2scan+rvv10 (spin) | 500 | V2Cu1O6 | 10.672 | 61 | −96.22383 |  | 0.0233 |
| VASP | r2scan+rvv10 (spin) | 600 | V4Cu2O12 | 10.672 | 62 | −192.53387 | 0.182 | 0.0554 |
| VASP | r2scan+rvv10 (spin) | 500 | Y2V2O8 | 13.346 | 6 | −157.86786 |  | 0.3631 |
| VASP | r2scan+rvv10 | 600 | Y2V2O8 | 13.202 | 6 | −157.92744 | −0.008 | 0.0101 |
| VASP | r2scan+rvv10 | 600 | Y2V2O8 | 13.202 | 18 | −157.92775 | 0.026 | 0.0113 |
| VASP | r2scan+rvv10 (spin) | 500 | V2Cu2O6 | 9.872 | 14 | −106.99961 |  | 0.2339 |
| VASP | r2scan+rvv10 | 600 | V2Cu2O6 | 9.734 | 14 | −107.05013 | 0.247 | 0.0099 |
| VASP | r2scan+rvv10 | 600 | V2Cu2O6 | 9.734 | 40 | −107.05047 | 0.127 | 0.0084 |
| VASP | r2scan+rvv10 (spin) | 500 | V2Cu2O6 | 9.734 | 18 | −107.01889 |  | 0.0169 |
| VASP | r2scan+rvv10 | 500 | V2Cu2O6 | 9.734 | 18 | −107.01889 |  | 0.0194 |
| VASP | r2scan+rvv10 (spin) | 500 | Li6V2O8 | 10.429 | 12 | −143.33519 |  | 0.3984 |
| VASP | r2scan+rvv10 | 600 | Li6V2O8 | 10.380 | 10 | −143.42132 | −0.054 | 0.0222 |
| VASP | r2scan+rvv10 | 600 | Li6V2O8 | 10.380 | 30 | −143.42128 | −0.153 | 0.0223 |
| VASP | r2scan+rvv10 (spin) | 500 | Cu2O2 | 10.639 | 27 | −35.74220 |  | 0.0000 |
| VASP | r2scan+rvv10 (spin) | 600 | Cu2O2 | 10.641 | 42 | −35.72756 | 0.001 | 0.0000 |
| VASP | r2scan+rvv10 | 500 | Cu2O2 | 10.641 | 62 | −35.61376 |  | 0.0000 |
| VASP | r2scan+rvv10 (spin) | 500 | Cu2O2 | 10.641 | 62 | −35.74089 |  | 0.0000 |
| VASP | r2scan+rvv10 (spin) | 500 | Cu2O2 | 10.641 | 62 | −35.78936 |  | 0.0000 |
| VASP | r2scan+rvv10 (spin) | 500 | Cu4O4 | 10.641 | 36 | −71.57481 |  | 0.0000 |
| VASP | r2scan+rvv10 (spin) | 500 | Cu4O4 | 10.641 | 48 | −71.60812 |  | 0.1668 |
| VASP | r2scan+rvv10 (spin) | 500 | Cu2O2 | 10.641 | 80 | −35.74063 |  | 0.0000 |
| VASP | r2scan+rvv10 (spin) | 500 | Cu4O4 | 10.641 | 32 | −71.64000 |  | 0.0002 |
| VASP | r2scan+rvv10 (spin) | 500 | Cu2O2 | 10.641 | 64 | −35.73967 |  | 0.0000 |
| VASP | r2scan+rvv10 (spin) | 500 | Cu8O8 | 10.641 | 18 | −143.19513 |  | 0.0000 |
| VASP | r2scan+rvv10 (spin) | 600 | Cu4O4 | 10.657 | 17 | −71.61222 | −0.003 | 0.0031 |
| VASP | r2scan+rvv10 | 600 | Cu2O2 | 10.623 | 42 | −35.60782 | −0.082 | 0.0000 |
| VASP | r2scan+rvv10 | 600 | Cu2O2 | 10.623 | 392 | −35.60747 | −0.024 | 0.0000 |
| VASP | r2scan+rvv10 (spin) | 500 | Li3V4Cu1O12 | 11.921 | 10 | −202.96888 |  | 0.5861 |
| VASP | r2scan+rvv10 | 600 | Li3V4Cu1O12 | 11.765 | 8 | −203.22943 | −0.007 | 0.0375 |
| VASP | r2scan+rvv10 (spin) | 500 | Li3V4Cu1O12 | 11.765 | 8 | −203.13598 |  | 0.0370 |
| VASP | r2scan+rvv10 | 500 | Li3V4Cu1O12 | 11.765 | 8 | −203.13598 |  | 0.0379 |
| VASP | r2scan+rvv10 | 600 | Li3V4Cu1O12 | 11.765 | 30 | −203.22877 | −0.033 | 0.0372 |
